# Phonons of RuWO4 in DFT: Ru5W3O20

Calculated with VASP (r²SCAN+rVV10) and phonopy.

## The displacements

| Run | Atom | Displacement (Å) | Energy above the undisplaced cell (meV) | Restoring force over displacement (eV/Å²) | Electronic steps |
| --- | --- | --- | --- | --- | --- |
| 1 | O 1 | 0.0000 −0.0171 0.0104 | 3.87 | 19.402 | 14 |
| 2 | O 1 | 0.0000 0.0171 0.0104 | 3.27 | 16.663 | 14 |
| 3 | O 1 | −0.0171 0.0000 −0.0103 | 6.30 | 31.251 | 14 |
| 4 | O 33 | 0.0000 −0.0171 0.0104 | 3.90 | 19.189 | 14 |
| 5 | O 33 | 0.0000 0.0171 0.0104 | 2.77 | 13.918 | 14 |
| 6 | O 33 | −0.0171 0.0000 −0.0103 | 4.75 | 23.819 | 14 |
| 7 | Ru 65 | 0.0000 −0.0171 0.0104 | 6.16 | 31.217 | 14 |
| 8 | Ru 65 | −0.0171 0.0000 −0.0103 | 6.79 | 33.560 | 14 |
| 9 | W 81 | 0.0000 −0.0171 0.0104 | 6.90 | 35.249 | 13 |
| 10 | W 81 | −0.0171 0.0000 −0.0103 | 7.50 | 36.824 | 14 |
| 11 | O 1 | 0.0000 0.0171 −0.0104 | 3.85 | 19.224 | 14 |
| 12 | O 1 | 0.0000 −0.0171 −0.0104 | 3.42 | 16.723 | 12 |
| 13 | O 1 | 0.0171 0.0000 0.0103 | 6.42 | 32.341 | 14 |
| 14 | O 33 | 0.0000 0.0171 −0.0104 | 3.73 | 19.048 | 14 |
| 15 | O 33 | 0.0000 −0.0171 −0.0104 | 2.81 | 13.907 | 14 |
| 16 | O 33 | 0.0171 0.0000 0.0103 | 4.88 | 24.314 | 12 |
| 17 | Ru 65 | 0.0000 0.0171 −0.0104 | 6.30 | 31.065 | 14 |
| 18 | Ru 65 | 0.0171 0.0000 0.0103 | 6.60 | 33.376 | 14 |
| 19 | W 81 | 0.0000 0.0171 −0.0104 | 7.25 | 35.413 | 14 |
| 20 | W 81 | 0.0171 0.0000 0.0103 | 7.10 | 36.181 | 14 |

## The run that the report quotes

```
DAV:   8    -0.179672282903E+04   -0.18324E-03   -0.20473E-03 12480   0.157E-01    0.145E+00
DAV:   9    -0.179672285535E+04   -0.26315E-04   -0.19408E-03 12040   0.236E-01    0.234E-01
DAV:  10    -0.179672258750E+04    0.26785E-03   -0.96498E-04 12424   0.161E-01    0.303E-01
DAV:  11    -0.179672258064E+04    0.68580E-05   -0.27063E-04 12352   0.558E-02    0.358E-01
DAV:  12    -0.179672258258E+04   -0.19357E-05   -0.45901E-05 11888   0.230E-02    0.272E-01
DAV:  13    -0.179672258769E+04   -0.51112E-05   -0.15279E-05  7736   0.205E-02    0.683E-02
DAV:  14    -0.179672258978E+04   -0.20858E-05   -0.92002E-06  6544   0.170E-02
   1 F= -.17967226E+04 E0= -.17967226E+04  d E =-.229890E-19
```

```
  FREE ENERGIE OF THE ION-ELECTRON SYSTEM (eV)
  ---------------------------------------------------
  free  energy   TOTEN  =     -1796.72258978 eV

  energy  without entropy=    -1796.72258978  energy(sigma->0) =    -1796.72258978
 POSITION                                       TOTAL-FORCE (eV/Angst)
 -----------------------------------------------------------------------------------
     -8.23303     -8.65747      0.67930        -0.206583      0.064948     -0.201790
     -3.53175      0.69841      6.35616         0.005366      0.001561      0.003193
     -8.23303     -3.97953      0.67930        -0.003283      0.001205      0.001842
     -3.53175     -3.97953      0.67930        -0.001046      0.002126      0.003074
     -8.23303      0.69841      0.67930        -0.003070      0.002895      0.002066
     -3.53175      0.69841      0.67930         0.009371      0.003631      0.015061
     -8.23303      5.37635      0.67930        -0.000355      0.000814      0.000499
     -3.53175     -3.97953      6.35616         0.000928      0.000293      0.005044
     -5.87080     -5.37635      0.67930        -0.009110     -0.011314      0.008270
     -1.16952      3.97953      6.35616         0.004043     -0.001755      0.001048
     -5.87080     -0.69841      0.67930        -0.000649     -0.000552      0.005383
     -1.16952     -0.69841      0.67930         0.013246     -0.003865     -0.000724
     -5.87080      3.97953      0.67930         0.000875     -0.001900      0.001745
     -1.16952     -5.37635      6.35616         0.006502     -0.001540     -0.000815
     -5.87080     -0.69841      6.35616        -0.060718      0.001136      0.017890
     -1.16952     -0.69841      6.35616         0.004933     -0.002918      0.000833
     -8.22143      3.03738     -0.67930         0.001504      0.000566     -0.004834
     -3.52016     -6.31850      4.99756         0.005522      0.007653      0.000671
     -8.22143     -1.64056      4.99756         0.000152      0.003408     -0.008826
     -3.52016     -1.64056      4.99756         0.000887      0.002250     -0.002964
     -8.22143     -6.31850     -0.67930        -0.007251      0.000613     -0.009910
     -3.52016      3.03738      4.99756         0.003815     -0.001717     -0.004855
     -8.22143     -1.64056     -0.67930        -0.003039     -0.000641     -0.008036
     -3.52016     -1.64056     -0.67930         0.003710      0.003599      0.001061
     -5.88239      1.64056     -0.67930        -0.003779      0.001909      0.005372
     -1.18112     -7.71532      4.99756         0.000823     -0.004218     -0.002716
     -5.88239     -3.03738      4.99756        -0.009168     -0.002917      0.002631
     -1.18112     -3.03738      4.99756         0.004459     -0.001161     -0.012067
     -5.88239      1.64056      4.99756        -0.004832     -0.006573     -0.001366
     -1.18112      1.64056      4.99756        -0.000205     -0.001984     -0.004593
     -5.88239     -3.03738     -0.67930         0.005978     -0.012042     -0.000310
     -1.18112      6.31850      4.99756         0.000308     -0.001300     -0.002532
     -5.93082     -5.49605      3.43865        -0.002747      0.013858     -0.002301
     -1.22955     -5.49605      3.43865         0.001128      0.001303     -0.001898
     -5.93082     -0.81811      3.43865        -0.002860      0.003066     -0.002545
     -1.22955     -0.81811      3.43865         0.007913     -0.000763     -0.004247
     -5.93082      3.85983      3.43865        -0.003135      0.005151     -0.003870
     -1.22955      3.85983      3.43865         0.004706     -0.002464     -0.000240
     -5.93082     -0.81811     -2.23821        -0.011184     -0.018996     -0.051414
     -1.22955     -0.81811      9.11552         0.018875      0.001848      0.013762
     -8.17300      0.81811     -2.23821        -0.014938     -0.019094     -0.014740
     -3.47173     -8.53777      3.43865         0.011242     -0.006311     -0.002250
     -8.17300     -3.85983      3.43865        -0.000307     -0.000843     -0.003786
     -3.47173     -3.85983      3.43865         0.001531     -0.003020     -0.002464
     -8.17300      0.81811      3.43865        -0.002492     -0.001187      0.003733
     -3.47173      0.81811      3.43865         0.006841     -0.005887     -0.006020
     -8.17300     -3.85983     -2.23821         0.001538      0.004272     -0.005867
     -3.47173      5.49605      3.43865         0.011533     -0.018990     -0.009788
     -5.82236     -7.83502      2.23821        -0.109774     -0.072705     -0.033372
     -1.12109      1.52086      7.91508         0.003295      0.003110      0.004719
     -5.82236     -3.15708      2.23821        -0.004659     -0.002010     -0.000292
     -1.12109     -3.15708      2.23821         0.008677      0.008164      0.005481
     -5.82236      1.52086      2.23821        -0.000461      0.001716      0.001644
     -1.12109      1.52086      2.23821         0.011561      0.002315      0.000526
     -5.82236      6.19880      2.23821        -0.008772     -0.009583     -0.010069
     -1.12109     -3.15708      7.91508         0.005916      0.005972      0.006932
     -8.28146     -6.19880      2.23821         0.001580     -0.000485     -0.001549
     -3.58019     -6.19880      2.23821         0.009113      0.006605     -0.001974
     -8.28146     -1.52086      2.23821        -0.004099     -0.004185      0.006652
     -3.58019     -1.52086      2.23821        -0.001610     -0.003939      0.003388
     -8.28146      3.15708      2.23821        -0.005172     -0.004165      0.007244
     -3.58019      3.15708      2.23821         0.001022     -0.003169      0.000819
     -8.28146     -1.52086     -3.43865        -0.074688     -0.039600     -0.021367
     -3.58019     -1.52086      7.91508         0.021765     -0.001700     -0.007466
     -7.05191     -7.01691      0.78057         0.061374      0.074137      0.023088
     -2.35064      2.33897      6.45744        -0.002855      0.000074      0.008497
     -7.05191     -2.33897      0.78057         0.002358      0.001754      0.004824
     -2.35064     -2.33897      0.78057        -0.004367     -0.000440      0.004982
     -7.05191      2.33897      0.78057         0.004946     -0.000118      0.004656
     -2.35064      2.33897      0.78057        -0.003834      0.000436      0.013301
     -7.05191      7.01691      0.78057         0.023759      0.005525     -0.019801
     -2.35064     -2.33897      6.45744        -0.000205      0.002752      0.009596
      0.00000      0.00000      4.89629        -0.001297     -0.001032     -0.000506
     -4.70127      0.00000     -0.78057        -0.023402     -0.011440     -0.043191
      0.00000      4.67794      4.89629        -0.000871     -0.001240     -0.008096
     -4.70127     -4.67794      4.89629         0.000351      0.006596     -0.003450
      0.00000      0.00000     10.57315        -0.054759     -0.004560     -0.052749
     -4.70127     -0.00000      4.89629        -0.003460      0.002874      0.005764
      0.00000     -4.67794      4.89629        -0.001130      0.005940     -0.009313
     -4.70127      4.67794      4.89629        -0.002733     -0.011257     -0.006867
     -7.06903      0.00000     -3.68134         0.628836     -0.002648      0.399170
     -2.35064      0.00000      7.68272        -0.032400      0.005532      0.015306
     -7.05191     -4.67794      2.00586         0.009564      0.004799      0.025353
     -2.35064     -4.67794      2.00586        -0.009035     -0.007052      0.015174
     -7.05191     -0.00000      2.00586         0.010567     -0.004450      0.006322
     -2.35064      0.00000      2.00586        -0.030633      0.011466      0.011900
     -7.05191      4.67794      2.00586         0.010777     -0.008744      0.023595
     -2.35064      4.67794      2.00586        -0.014807      0.002778      0.017408
      0.00000      2.33897      3.67101        -0.017597      0.024835      0.001301
     -4.70127     -7.01691      3.67101        -0.060277     -0.063768     -0.069397
      0.00000     -2.33897      9.34787        -0.002550     -0.010954     -0.025072
     -4.70127     -2.33897      3.67101         0.004574      0.003895     -0.013837
      0.00000      2.33897      9.34787        -0.002646      0.006931     -0.025109
     -4.70127      2.33897      3.67101         0.004555      0.003150     -0.013786
      0.00000     -2.33897      3.67101        -0.045686     -0.033797      0.047455
     -4.70127      7.01691      3.67101        -0.087789      0.117533     -0.023243
 -----------------------------------------------------------------------------------
    total drift:                               -0.000334      0.000603      0.001679
```

## Frequencies at the wave vectors that the supercell holds, in THz

(−0.250, 0.250, 0.500): 3.36 3.54 3.81 4.90 5.53 5.94 6.24 6.60 7.15 7.58 7.65 8.27 9.41 9.70 10.29 10.58 10.88 11.70 12.62 12.81 13.56 14.43 15.20 15.54 16.40 16.76 17.03 17.37 19.06 20.30 20.88 22.24 23.08 23.37 24.21 24.41

(0.500, 0.500, 0.000): 3.67 3.67 4.82 4.82 5.61 5.61 5.77 5.77 7.55 7.55 8.04 8.04 9.52 9.52 10.39 10.39 11.56 11.56 12.59 12.59 14.49 14.49 14.72 14.72 16.59 16.59 17.02 17.02 19.51 19.51 22.18 22.18 23.36 23.36 23.93 23.93

(0.000, 0.500, 0.000): 3.84 3.84 4.03 4.03 5.32 5.32 6.18 6.18 7.39 7.39 8.79 8.79 9.10 9.10 10.37 10.37 11.33 11.33 12.61 12.61 14.41 14.41 15.17 15.17 16.64 16.64 17.05 17.05 19.68 19.68 21.30 21.30 23.30 23.30 24.16 24.16

(0.500, 0.000, 0.000): 4.14 4.14 4.61 4.61 5.47 5.47 6.45 6.45 7.51 7.51 7.59 7.59 9.61 9.61 10.32 10.32 11.08 11.08 12.73 12.73 13.66 13.66 15.68 15.68 16.59 16.59 17.35 17.35 20.58 20.58 21.95 21.95 23.16 23.16 24.40 24.40

Further known sources of error: the phonons' missing dipole–dipole term; the form of the fit or interpolation.
